# Thermal expansion and heat capacity: K2CrPdO5, polymorph S10

The nominal charges in K2CrPdO5 are K +1, Cr +6, Pd +2 and O -2.

The phonons here are calculated in the learned interatomic potential that was used for the structure search.

## Polymorph S10

The structure (P1, 36 atoms) was taken from DFT and relaxed again in the learned potential, since phonons need a structure at rest in the forces that are used. Its volume went from 16.975 to 17.186 Å³ per atom, a change of 1.2%, and the furthest that an atom moved within the cell was 0.099 Å. The conventional cell is then a = 5.450, b = 8.413 and c = 13.902 Å, with α = 76.6°, β = 86.6° and γ = 87.9°.

The force constants come from moving each of the 36 atoms of the primitive cell by ±0.02 Å along three axes, in a supercell of 2556 atoms whose shortest repeat is 37.8 Å. On a mesh of 12×8×4 wave vectors, which avoids Γ, the frequencies reach 28.88 THz and average 9.92 THz. As interpolated, the lowest is imaginary, at 0.58i THz, and the 0.44% of the modes that are imaginary or under 0.1 THz are left out of every sum.

The softest interpolated modes were calculated again in supercells that hold their wave vectors, which are given in the conventional cell's reciprocal axes.

| q | Atoms in the supercell | Lowest mode as interpolated (THz) | Calculated directly (THz) |
| --- | --- | --- | --- |
| (1/2, 0, 0) | 72 | 0.60i | 0.60i |

The harmonic modes give the following.

| T (K) | Heat capacity at a fixed cell (J/(K mol of atoms)) | Vibrational entropy (J/(K mol of atoms)) |
| --- | --- | --- |
| 50 | 5.89 | 3.90 |
| 100 | 10.92 | 9.69 |
| 150 | 14.16 | 14.77 |
| 200 | 16.45 | 19.17 |
| 250 | 18.14 | 23.03 |
| 300 | 19.43 | 26.46 |
| 350 | 20.41 | 29.53 |
| 400 | 21.17 | 32.31 |
| 450 | 21.77 | 34.84 |
| 500 | 22.24 | 37.16 |
| 600 | 22.92 | 41.28 |
| 700 | 23.37 | 44.84 |
| 800 | 23.68 | 47.99 |
| 900 | 23.91 | 50.79 |
| 1000 | 24.07 | 53.32 |

As a test, six supercells were drawn from the harmonic phonons' own distribution of displacements, with zero-point motion. This is the rms force that the harmonic constants miss in them, as a share of the whole, at the first of 100, 300 and 600 K where it passes 40%. The test's supercell is smaller than the phonons', and has harmonic constants of its own. A large share need not shift an element's mean frequency much.

| T (K) | All atoms of S10 | O | K | Cr | Pd |
| --- | --- | --- | --- | --- | --- |
| 300 | 46% | 54% | 75% | 29% | 24% |

Polymorph S10's thermal expansion couldn't be calculated. It has atoms that moved by 1.15 Å under one sign of the xz strain and 0.04 Å under the other, and so fell into another minimum, which spoils the derivatives with strain. With the force constants interpolated between the supercell's own wave vectors, S10 has imaginary modes down to 0.60i THz, which are left out of any sum that meets them. At q = (1/2, 0, 0) in the conventional cell's reciprocal axes, interpolation gives 0.60i THz, and a supercell that holds that wave vector gives 0.60i THz. So the structure may distort when cold, and values that hang on the lowest modes are unsure. In S10 46% of the rms force at 300 K isn't harmonic, so its values at that temperature and above are rough. No separate long-range electric term is added to the phonons, so the splitting of longitudinal from transverse optical modes is missing at Γ and rough near it. Values above room temperature assume that the phase survives.
